# The study of a defect for S2: KLuBr4

Its self-consistent runs, the preliminary ones and those for corrections included. Energies and band edges depend on the cutoff and k-points, and different programs and functionals share no zero. A gap that is reported also takes in k-points off these meshes
| Program | Functional | Cutoff (eV) | Cell | Å³/atom | k-points | Energy (eV) | Band edges on its mesh (eV) | Pressure (GPa) | Largest force (eV/Å) |
| --- | --- | --- | --- | --- | --- | --- | --- | --- | --- |
| Our DFT code | r2scan+rvv10 | 500 | K4Lu4Br16 | 33.691 | 6 | −109843.32368 | 2.3522 7.0480 | −0.185 | 0.0515 |
| Our DFT code | r2scan+rvv10 | 500 | K4Lu4Br16 | 33.539 | 6 | −109843.32695 | 2.3945 7.0970 | 0.005 | 0.0060 |
| Our DFT code | r2scan+rvv10 | 500 | K4Lu4Br16 | 33.539 | 21 | −109843.32723 | 2.3945 7.0886 | 0.005 | 0.0061 |
| Our DFT code | r2scan (the frozen core as stored) | 500 | K4Lu4Br16 | 33.539 | 6 | −109880.01508 | 2.4020 7.1315 | 0.658 | 0.0171 |
| Our DFT code | r2scan (the frozen core as stored) | 500 | K4Lu4Br16 | 33.539 | 21 | −109880.01533 | 2.4020 7.1241 | 0.658 | 0.0171 |
| Our DFT code | r2scan (the frozen core as stored) | 500 | K4Lu4Br16 | 33.539 | 21 | −109880.01533 | 2.4020 7.1241 |  |  |
| Our DFT code | hse06 (the frozen core as stored) | 500 | K4Lu4Br16 | 33.539 | 4 | −109690.79692 | 1.9533 7.4800 |  |  |
| Our DFT code | r2scan (the frozen core as stored) | 500 | K4Lu4Br16 | 33.539 | 12 | −109880.01532 | 2.4020 7.1237 | 0.658 | 0.0171 |
| VASP | r2scan | 330 | K4Lu4Br16 | 33.539 | 12 | −437.77863 |  | 0.811 | 0.0278 |
| VASP | r2scan+rvv10 | 330 | K4Lu4Br16 | 33.539 | 12 | −430.15489 |  | 0.212 | 0.0405 |
| Our DFT code | r2scan | 500 | K4Lu4Br16 | 33.539 | 6 | −109880.01983 | 2.4073 7.1351 | 0.676 | 0.0160 |
| Our DFT code | r2scan | 500 | K4Lu4Br16 | 33.539 | 21 | −109880.02009 | 2.4073 7.1277 | 0.676 | 0.0160 |
| Our DFT code | r2scan | 500 | K4Lu4Br16 | 33.539 | 6 | −109880.01983 | 2.4073 7.1351 |  |  |
| Our DFT code | r2scan | 500 | K4Lu4Br16 | 33.539 | 7 | −109880.01983 | 2.4073 7.1350 |  |  |
| VASP | r2scan+rvv10 | 330 | K1 | 76.265 | 35 | −5.71402 |  | −0.085 | 0.0000 |
| VASP | r2scan+rvv10 | 330 | Lu2 | 28.982 | 95 | −74.58813 |  | −0.644 | 0.0000 |
| VASP | r2scan+rvv10 | 330 | Tl2 | 30.055 | 95 | −105.62551 |  | −1.501 | 0.0000 |
| Our DFT code | r2scan+rvv10 (spin) | 500 | Lu2Br6 | 36.146 | 14 | −46247.11434 | 1.7738 6.4615 | −0.588 | 0.0665 |
| Our DFT code | r2scan+rvv10 | 500 | Lu2Br6 | 32.481 | 10 | −46247.20155 | 3.0421 7.4680 | 0.110 | 0.0125 |
| Our DFT code | r2scan+rvv10 | 500 | Lu2Br6 | 32.677 | 10 | −46247.20200 | 2.9685 7.4154 | 0.001 | 0.0007 |
| Our DFT code | r2scan+rvv10 | 500 | Lu2Br6 | 32.677 | 55 | −46247.20237 | 2.9685 7.2463 | 0.001 | 0.0007 |
| Our DFT code | r2scan+rvv10 (spin) | 500 | K8Lu4Br20 | 30.906 | 6 | −127192.64953 | 3.0545 7.8544 | −0.629 | 0.0583 |
| Our DFT code | r2scan+rvv10 | 500 | K8Lu4Br20 | 29.704 | 5 | −127192.74566 | 3.4355 8.2111 | 0.077 | 0.0270 |
| Our DFT code | r2scan+rvv10 | 500 | K8Lu4Br20 | 29.704 | 16 | −127192.74663 | 3.4354 8.2035 | 0.077 | 0.0267 |
| Our DFT code | r2scan+rvv10 (spin) | 500 | K4Tl4Br16 | 36.788 | 8 | −96677.63805 | 0.9039 3.0712 | −0.555 | 0.0348 |
| Our DFT code | r2scan+rvv10 | 500 | K4Tl4Br16 | 34.947 | 5 | −96677.73596 | 1.3881 3.4724 | −0.005 | 0.0116 |
| Our DFT code | r2scan+rvv10 | 500 | K4Tl4Br16 | 34.947 | 16 | −96677.73926 | 1.3879 3.4722 | −0.005 | 0.0109 |
| Our DFT code | r2scan+rvv10 (spin) | 500 | Lu4Tl8Br20 | 31.735 | 6 | −206484.83323 | 4.3039 8.0003 | −0.889 | 0.0628 |
| Our DFT code | r2scan+rvv10 | 500 | Lu4Tl8Br20 | 30.245 | 5 | −206484.99801 | 5.0393 8.6096 | 0.087 | 0.0314 |
| Our DFT code | r2scan+rvv10 | 500 | Lu4Tl8Br20 | 30.288 | 5 | −206485.00408 | 5.0103 8.5942 | 0.000 | 0.0060 |
| Our DFT code | r2scan+rvv10 | 500 | Lu4Tl8Br20 | 30.288 | 12 | −206485.00618 | 5.0102 8.5602 | −0.002 | 0.0051 |
| Our DFT code | r2scan+rvv10 (spin) | 500 | Tl12Lu4Br24 | 35.067 | 6 | −263479.80724 | 3.0510 6.7604 | −0.864 | 0.0478 |
| Our DFT code | r2scan+rvv10 | 500 | Tl12Lu4Br24 | 33.753 | 4 | −263479.98637 | 3.5188 7.1468 | −0.149 | 0.0478 |
| Our DFT code | r2scan+rvv10 | 500 | Tl12Lu4Br24 | 33.324 | 4 | −263480.02047 | 3.6719 7.2982 | −0.014 | 0.0135 |
| Our DFT code | r2scan+rvv10 | 500 | Tl12Lu4Br24 | 33.324 | 13 | −263480.02308 | 3.6718 7.2982 | −0.015 | 0.0145 |

Its other runs
| Program | Run | Functional | Cutoff or basis | Atoms | k-mesh | Charge | Energy (eV) | Levels round the gap (eV) |
| --- | --- | --- | --- | --- | --- | --- | --- | --- |
| VASP | supercell | pbesol | 300 eV | 48 | one point |  | −193.94926 | −1.447 −1.391 2.869 2.901 |
| VASP | supercell | pbesol | 300 eV | 48 | one point | +2 | −191.86663 | −1.154 −1.087 −0.328 2.761 |
| VASP | supercell | pbesol | 300 eV | 48 | one point |  | −193.57708 | −1.296 −1.155 2.930 2.969 |
| VASP | supercell | pbesol | 300 eV | 48 | one point |  | −193.57697 | −1.298 −1.149 2.926 2.969 |
| VASP | supercell | pbesol | 300 eV | 48 | one point |  | −193.57904 | −1.298 −1.154 2.933 2.969 |
| VASP | supercell | pbesol | 300 eV | 48 | one point |  | −193.57690 | −1.296 −1.154 2.929 2.972 |
| VASP | supercell | pbesol | 300 eV | 48 | one point |  | −193.57526 | −1.297 −1.149 2.931 2.972 |
| VASP | supercell | pbesol | 300 eV | 48 | one point |  | −193.30749 | −1.253 −0.912 2.895 2.950 |
| VASP | supercell | pbesol | 300 eV | 48 | one point | +1 | −192.47831 | −1.182 −0.844 2.861 2.926; −1.251 −1.179 −0.661 2.874 |
| VASP | supercell | pbesol | 300 eV | 48 | one point | +1 | −192.46567 | −1.262 −1.184 2.869 2.947; −1.311 −1.255 −1.049 2.885 |
| VASP | supercell | pbesol | 300 eV | 48 | one point | +1 | −192.48202 | −1.184 −0.845 2.858 2.922; −1.251 −1.181 −0.662 2.872 |
| VASP | supercell | r2scan+rvv10 | 330 eV | 48 | one point |  | −860.31187 | −1.740 −1.681 3.088 3.111 |
| VASP | supercell | r2scan+rvv10 | 330 eV | 48 | one point | +2 | −903.02581 | −1.363 −1.286 −0.378 2.984 |
| VASP | supercell | r2scan+rvv10 | 330 eV | 48 | one point |  | −905.33525 | −1.544 −1.397 3.188 3.221 |
| VASP | supercell | r2scan+rvv10 | 330 eV | 48 | one point | +1 | −903.85235 | −1.417 −1.136 3.109 3.161; −1.488 −1.414 −0.788 3.131 |
| VASP | supercell | pbesol | 300 eV | 48 | one point |  | −193.94485 | −1.445 −1.394 2.876 2.881 |
| VASP | supercell | r2scan+rvv10 | 330 eV | 48 | one point | +1 | −903.11718 | −1.434 0.214 3.051 3.160; −1.472 −1.358 0.658 3.064 |
